# A comparison of methods: Pd2SCl6 (part 2 of 2)

The nominal charges in Pd2SCl6 are Pd +4, S -2 and Cl -1.

VASP's OUTCAR for polymorph S38, relaxed in r2SCAN+rVV10
  FREE ENERGIE OF THE ION-ELECTRON SYSTEM (eV)
  ---------------------------------------------------
  free  energy   TOTEN  =      -357.21687898 eV
  energy  without entropy=     -357.21687898  energy(sigma->0) =     -357.21687898
  in kB      -1.61442    -1.54987    -1.47395     0.04774     0.26387    -0.09748
  external pressure =       -1.55 kB  Pullay stress =        0.00 kB
 VOLUME and BASIS-vectors are now :
 -----------------------------------------------------------------------------
  energy-cutoff  :      600.00
  volume of cell :      910.04
      direct lattice vectors                 reciprocal lattice vectors
     6.670351367 -0.013344324 -0.000844485     0.149873059 -0.022095873  0.000966316
     1.366681623  9.265502596 -0.102849709     0.000212451  0.107642354 -0.022840502
     0.364622164  3.115427297 14.685727588     0.000010106  0.000752590  0.067933418
  length of vectors
     6.670364768  9.366319185 15.016971444     0.151496188  0.110039129  0.067937588

VASP's OUTCAR for polymorph S29, relaxed in r2SCAN+D3(BJ)
  FREE ENERGIE OF THE ION-ELECTRON SYSTEM (eV)
  ---------------------------------------------------
  free  energy   TOTEN  =      -556.68753921 eV
  energy  without entropy=     -556.68753921  energy(sigma->0) =     -556.68753921
 Edisp (eV)   -5.74373
  in kB      -2.10224    -1.97183    -1.93750    -0.08845     0.14411     0.06747
  external pressure =       -2.00 kB  Pullay stress =        0.00 kB
 VOLUME and BASIS-vectors are now :
 -----------------------------------------------------------------------------
  energy-cutoff  :      600.00
  volume of cell :     1370.10
      direct lattice vectors                 reciprocal lattice vectors
     6.679891025 -0.010994343  0.001167858     0.149667434 -0.023870071 -0.021049512
     2.036504039 12.714487804  0.061882800     0.000133033  0.078725433 -0.019787154
     2.917558404  4.053697573 16.147710341    -0.000011334 -0.000299973  0.062005637
  length of vectors
     6.679900175 12.876699046 16.902460185     0.153013735  0.081174152  0.062006364

VASP's OUTCAR for polymorph S29, relaxed in r2SCAN+D4
  FREE ENERGIE OF THE ION-ELECTRON SYSTEM (eV)
  ---------------------------------------------------
  free  energy   TOTEN  =      -555.87089928 eV
  energy  without entropy=     -555.87089928  energy(sigma->0) =     -555.87089928
  Edisp (eV):   -4.86978
  in kB      -2.15314    -1.81295    -2.00922    -0.08657     0.18085     0.09211
  external pressure =       -1.99 kB  Pullay stress =        0.00 kB
 VOLUME and BASIS-vectors are now :
 -----------------------------------------------------------------------------
  energy-cutoff  :      600.00
  volume of cell :     1384.58
      direct lattice vectors                 reciprocal lattice vectors
     6.693929850 -0.013069687 -0.000528288     0.149341257 -0.023646938 -0.020908718
     2.036911950 12.787336416  0.086740654     0.000151334  0.078313181 -0.019889719
     2.918369473  4.108325514 16.198202011     0.000004060 -0.000420135  0.061841074
  length of vectors
     6.693942630 12.948841911 16.963990312     0.152640634  0.080799617  0.061842501

VASP's OUTCAR for polymorph S29, relaxed in r2SCAN+rVV10
  FREE ENERGIE OF THE ION-ELECTRON SYSTEM (eV)
  ---------------------------------------------------
  free  energy   TOTEN  =      -535.81103187 eV
  energy  without entropy=     -535.81103187  energy(sigma->0) =     -535.81103187
  in kB      -2.22829    -2.01843    -2.11395    -0.11197     0.19783     0.10726
  external pressure =       -2.12 kB  Pullay stress =        0.00 kB
 VOLUME and BASIS-vectors are now :
 -----------------------------------------------------------------------------
  energy-cutoff  :      600.00
  volume of cell :     1350.76
      direct lattice vectors                 reciprocal lattice vectors
     6.664038775 -0.001804868 -0.008762460     0.150024449 -0.024544180 -0.021335823
     2.055764102 12.573018231 -0.008414996    -0.000004033  0.079523041 -0.019447084
     2.936552907  3.941006674 16.114960832     0.000081573  0.000028180  0.062032382
  length of vectors
     6.664044780 12.739977405 16.847754723     0.153508858  0.081866374  0.062032442

VASP's OUTCAR for polymorph S6, relaxed in r2SCAN+D3(BJ)
  FREE ENERGIE OF THE ION-ELECTRON SYSTEM (eV)
  ---------------------------------------------------
  free  energy   TOTEN  =      -185.64478011 eV
  energy  without entropy=     -185.64478011  energy(sigma->0) =     -185.64478011
 Edisp (eV)   -1.96048
  in kB      -1.91581    -2.11146    -1.87138    -0.05279    -0.21863     0.01314
  external pressure =       -1.97 kB  Pullay stress =        0.00 kB
 VOLUME and BASIS-vectors are now :
 -----------------------------------------------------------------------------
  energy-cutoff  :      600.00
  volume of cell :      446.61
      direct lattice vectors                 reciprocal lattice vectors
     6.315466932 -0.008208075  0.011300786     0.158335021  0.022825168  0.020154602
    -1.157717185  8.072023832 -0.046546498     0.000125657  0.124017173  0.019853240
    -0.913921935 -1.402764309  8.768428028    -0.000203396  0.000628918  0.114124942
  length of vectors
     6.315482377  8.154755938  8.926832086     0.161236395  0.125596282  0.114126856

VASP's OUTCAR for polymorph S6, relaxed in r2SCAN+D4
  FREE ENERGIE OF THE ION-ELECTRON SYSTEM (eV)
  ---------------------------------------------------
  free  energy   TOTEN  =      -185.36159153 eV
  energy  without entropy=     -185.36159153  energy(sigma->0) =     -185.36159153
  Edisp (eV):   -1.65880
  in kB      -1.87117    -2.08971    -1.82238    -0.06650    -0.28622     0.01223
  external pressure =       -1.93 kB  Pullay stress =        0.00 kB
 VOLUME and BASIS-vectors are now :
 -----------------------------------------------------------------------------
  energy-cutoff  :      600.00
  volume of cell :      451.12
      direct lattice vectors                 reciprocal lattice vectors
     6.334262646 -0.005635984  0.019274921     0.157831179  0.022701024  0.019911960
    -1.157838216  8.100462338 -0.057544081     0.000049337  0.123598350  0.019926575
    -0.906181563 -1.418348801  8.799820297    -0.000345387  0.000758515  0.113725374
  length of vectors
     6.334294480  8.182993996  8.959336784     0.160693820  0.125194341  0.113728428

VASP's OUTCAR for polymorph S6, relaxed in r2SCAN+rVV10
  FREE ENERGIE OF THE ION-ELECTRON SYSTEM (eV)
  ---------------------------------------------------
  free  energy   TOTEN  =      -178.70296112 eV
  energy  without entropy=     -178.70296112  energy(sigma->0) =     -178.70296112
  in kB      -2.14277    -1.88321    -1.96025    -0.05194    -0.00802    -0.05648
  external pressure =       -2.00 kB  Pullay stress =        0.00 kB
 VOLUME and BASIS-vectors are now :
 -----------------------------------------------------------------------------
  energy-cutoff  :      600.00
  volume of cell :      440.29
      direct lattice vectors                 reciprocal lattice vectors
     6.281120904  0.008151802  0.018394803     0.159116378  0.022729847  0.020957202
    -1.151479944  8.040654415  0.021781274    -0.000218878  0.124283381  0.019661378
    -0.950028602 -1.379444917  8.709162624    -0.000335526 -0.000358836  0.114728165
  length of vectors
     6.281153129  8.122715304  8.868761821     0.162092171  0.125829156  0.114729217

VASP's OUTCAR for polymorph S7, relaxed in r2SCAN+D3(BJ)
  FREE ENERGIE OF THE ION-ELECTRON SYSTEM (eV)
  ---------------------------------------------------
  free  energy   TOTEN  =      -185.67704218 eV
  energy  without entropy=     -185.67704218  energy(sigma->0) =     -185.67704218
 Edisp (eV)   -1.99067
  in kB      -1.83943    -1.71818    -1.78069     0.07773     0.01538     0.03188
  external pressure =       -1.78 kB  Pullay stress =        0.00 kB
 VOLUME and BASIS-vectors are now :
 -----------------------------------------------------------------------------
  energy-cutoff  :      600.00
  volume of cell :      439.80
      direct lattice vectors                 reciprocal lattice vectors
     6.316817675  0.014102506 -0.002168085     0.158308788 -0.004692244 -0.026945598
     0.220864738  7.332359710  0.020768010    -0.000311166  0.136445151 -0.019077447
     1.656351422  1.331951889  9.499330728     0.000036812 -0.000299376  0.105306132
  length of vectors
     6.316833790  7.335714789  9.734211840     0.160654147  0.137772729  0.105306564

VASP's OUTCAR for polymorph S7, relaxed in r2SCAN+D4
  FREE ENERGIE OF THE ION-ELECTRON SYSTEM (eV)
  ---------------------------------------------------
  free  energy   TOTEN  =      -185.38924676 eV
  energy  without entropy=     -185.38924676  energy(sigma->0) =     -185.38924676
  Edisp (eV):   -1.68356
  in kB      -1.74677    -1.57295    -1.74472     0.07534     0.06639     0.06361
  external pressure =       -1.69 kB  Pullay stress =        0.00 kB
 VOLUME and BASIS-vectors are now :
 -----------------------------------------------------------------------------
  energy-cutoff  :      600.00
  volume of cell :      444.31
      direct lattice vectors                 reciprocal lattice vectors
     6.337005853  0.011393538 -0.003741967     0.157795645 -0.004590876 -0.026825619
     0.218385746  7.362298638  0.024637621    -0.000255612  0.135898622 -0.019093355
     1.658713132  1.341690231  9.527391529     0.000062637 -0.000353234  0.104999362
  length of vectors
     6.337017201  7.365578088  9.763331976     0.160125437  0.137233585  0.104999975

VASP's OUTCAR for polymorph S7, relaxed in r2SCAN+rVV10
  FREE ENERGIE OF THE ION-ELECTRON SYSTEM (eV)
  ---------------------------------------------------
  free  energy   TOTEN  =      -357.49143519 eV
  energy  without entropy=     -357.49143519  energy(sigma->0) =     -357.49143519
  in kB      -1.48058    -2.34732    -1.98128     0.01348    -0.09503     0.15877
  external pressure =       -1.94 kB  Pullay stress =        0.00 kB
 VOLUME and BASIS-vectors are now :
 -----------------------------------------------------------------------------
  energy-cutoff  :      600.00
  volume of cell :      868.37
      direct lattice vectors                 reciprocal lattice vectors
     6.287042680 -0.041991282 -0.074441780     0.158675812 -0.021505565 -0.020087543
     1.520566683 11.213385941  0.006320067     0.000299872  0.089152536 -0.024963407
     2.021314519  3.434465239 12.289885789     0.000960970 -0.000176109  0.081258885
  length of vectors
     6.287623598 11.316014636 12.919851260     0.161381573  0.092582052  0.081264758

VASP's OUTCAR for polymorph S8, relaxed in r2SCAN+D3(BJ)
  FREE ENERGIE OF THE ION-ELECTRON SYSTEM (eV)
  ---------------------------------------------------
  free  energy   TOTEN  =      -185.67156083 eV
  energy  without entropy=     -185.67156083  energy(sigma->0) =     -185.67156083
 Edisp (eV)   -1.97869
  in kB      -1.83648    -1.70402    -1.84925    -0.02102    -0.11832    -0.00750
  external pressure =       -1.80 kB  Pullay stress =        0.00 kB
 VOLUME and BASIS-vectors are now :
 -----------------------------------------------------------------------------
  energy-cutoff  :      600.00
  volume of cell :      442.31
      direct lattice vectors                 reciprocal lattice vectors
     6.671299453  0.009769872  0.021233008     0.149716262  0.003912213  0.054620610
    -0.181681534  7.381085079 -0.030678890    -0.000288134  0.135591309  0.028141008
    -3.227114075 -1.870502053  8.979563880    -0.000355002  0.000454000  0.111330972
  length of vectors
     6.671340396  7.383384475  9.723456724     0.159416673  0.138481054  0.111332464

VASP's OUTCAR for polymorph S8, relaxed in r2SCAN+D4
  FREE ENERGIE OF THE ION-ELECTRON SYSTEM (eV)
  ---------------------------------------------------
  free  energy   TOTEN  =      -185.38433641 eV
  energy  without entropy=     -185.38433641  energy(sigma->0) =     -185.38433641
  Edisp (eV):   -1.67237
  in kB      -1.76882    -1.50478    -1.74002     0.01087    -0.19373     0.02002
  external pressure =       -1.67 kB  Pullay stress =        0.00 kB
 VOLUME and BASIS-vectors are now :
 -----------------------------------------------------------------------------
  energy-cutoff  :      600.00
  volume of cell :      446.89
      direct lattice vectors                 reciprocal lattice vectors
     6.681783265  0.011522746  0.035686511     0.149364716  0.003945336  0.054134661
    -0.180064227  7.422555022 -0.044134937    -0.000383700  0.134883404  0.028290021
    -3.213277911 -1.897645081  9.004160750    -0.000593863  0.000645510  0.110983881
  length of vectors
     6.681888499  7.424869971  9.746851933     0.158921193  0.137818740  0.110987347

VASP's OUTCAR for polymorph S8, relaxed in r2SCAN+rVV10
  FREE ENERGIE OF THE ION-ELECTRON SYSTEM (eV)
  ---------------------------------------------------
  free  energy   TOTEN  =      -178.73585793 eV
  energy  without entropy=     -178.73585793  energy(sigma->0) =     -178.73585793
  in kB      -2.04193    -1.62556    -1.99628     0.12741    -0.08304     0.09969
  external pressure =       -1.89 kB  Pullay stress =        0.00 kB
 VOLUME and BASIS-vectors are now :
 -----------------------------------------------------------------------------
  energy-cutoff  :      600.00
  volume of cell :      435.91
      direct lattice vectors                 reciprocal lattice vectors
     6.665835045 -0.009115672  0.001158200     0.150013429  0.003160877  0.055294700
    -0.182253529  7.299828571  0.077161417     0.000181865  0.136686408  0.029105193
    -3.254489217 -1.898855693  8.937911501    -0.000021009 -0.001180430  0.111624529
  length of vectors
     6.665841379  7.302511033  9.699670871     0.159910987  0.139750920  0.111630772

VASP's OUTCAR for PdS2Cl6, relaxed in r2SCAN+D3(BJ)
  FREE ENERGIE OF THE ION-ELECTRON SYSTEM (eV)
  ---------------------------------------------------
  free  energy   TOTEN  =       -78.25889034 eV
  energy  without entropy=      -78.25889034  energy(sigma->0) =      -78.25889034
 Edisp (eV)   -0.90336
  in kB      -0.92066    -1.10580    -1.46101     0.03755     0.08846     0.11593
  external pressure =       -1.16 kB  Pullay stress =        0.00 kB
 VOLUME and BASIS-vectors are now :
 -----------------------------------------------------------------------------
  energy-cutoff  :      600.00
  volume of cell :      227.14
      direct lattice vectors                 reciprocal lattice vectors
     4.275830072 -0.000928025  0.007807323     0.233803175  0.013207282  0.039656463
    -0.385115049  6.795286619  0.007409935    -0.000040052  0.147115569  0.039422480
    -1.206875628 -2.093908076  7.812753939    -0.000233603 -0.000152729  0.127918821
  length of vectors
     4.275837300  6.806194880  8.178026897     0.237509983  0.152306022  0.127919125

VASP's OUTCAR for PdS2Cl6, relaxed in r2SCAN+D4
  FREE ENERGIE OF THE ION-ELECTRON SYSTEM (eV)
  ---------------------------------------------------
  free  energy   TOTEN  =       -78.14678962 eV
  energy  without entropy=      -78.14678962  energy(sigma->0) =      -78.14678962
  Edisp (eV):   -0.78316
  in kB      -0.80573    -1.07669    -1.39542     0.06114     0.11521     0.15170
  external pressure =       -1.09 kB  Pullay stress =        0.00 kB
 VOLUME and BASIS-vectors are now :
 -----------------------------------------------------------------------------
  energy-cutoff  :      600.00
  volume of cell :      229.31
      direct lattice vectors                 reciprocal lattice vectors
     4.302979613 -0.000287114  0.013466923     0.232275119  0.013153393  0.039257221
    -0.386521478  6.801426174  0.008087504    -0.000113213  0.146974813  0.039307703
    -1.204507635 -2.094647645  7.828594797    -0.000399448 -0.000174462  0.127628706
  length of vectors
     4.303000697  6.812405027  8.193002129     0.235936161  0.152140409  0.127629450

VASP's OUTCAR for PdS2Cl6, relaxed in r2SCAN+rVV10
  FREE ENERGIE OF THE ION-ELECTRON SYSTEM (eV)
  ---------------------------------------------------
  free  energy   TOTEN  =       -75.23059644 eV
  energy  without entropy=      -75.23059644  energy(sigma->0) =      -75.23059644
  in kB      -0.99201    -0.93714    -1.55892     0.06192     0.18858     0.09810
  external pressure =       -1.16 kB  Pullay stress =        0.00 kB
 VOLUME and BASIS-vectors are now :
 -----------------------------------------------------------------------------
  energy-cutoff  :      600.00
  volume of cell :      223.80
      direct lattice vectors                 reciprocal lattice vectors
     4.226591251  0.019809300 -0.013759557     0.236657901  0.014426425  0.039390073
    -0.411079128  6.786833542 -0.015857301    -0.000562854  0.147401887  0.039316239
    -1.172509315 -2.087354806  7.808989255     0.000415852  0.000324741  0.128206789
  length of vectors
     4.226660069  6.799290186  8.167750079     0.240346961  0.152556218  0.128207875

VASP's OUTCAR for PdCl2, relaxed in r2SCAN+D3(BJ)
  FREE ENERGIE OF THE ION-ELECTRON SYSTEM (eV)
  ---------------------------------------------------
  free  energy   TOTEN  =       -71.88373609 eV
  energy  without entropy=      -71.88373609  energy(sigma->0) =      -71.88373609
 Edisp (eV)   -0.79049
  in kB      -3.05841    -2.77310    -2.73070     0.00000     0.00000    -0.09385
  external pressure =       -2.85 kB  Pullay stress =        0.00 kB
 VOLUME and BASIS-vectors are now :
 -----------------------------------------------------------------------------
  energy-cutoff  :      600.00
  volume of cell :      131.30
      direct lattice vectors                 reciprocal lattice vectors
     0.000000000 -3.874745445  0.000000000    -0.000000000 -0.258081470  0.000000000
    -5.515833026  0.000000000 -0.011674389    -0.181173581 -0.000000000 -0.057971427
     1.964367753 -0.000000000 -6.139085395     0.000344529  0.000000000 -0.162780472
  length of vectors
     3.874745445  5.515845381  6.445704783     0.258081470  0.190222377  0.162780837

VASP's OUTCAR for PdCl2, relaxed in r2SCAN+D4
  FREE ENERGIE OF THE ION-ELECTRON SYSTEM (eV)
  ---------------------------------------------------
  free  energy   TOTEN  =       -71.74950078 eV
  energy  without entropy=      -71.74950078  energy(sigma->0) =      -71.74950078
  Edisp (eV):   -0.64767
  in kB      -2.92523    -2.64392    -2.64865     0.00000     0.00000    -0.07852
  external pressure =       -2.74 kB  Pullay stress =        0.00 kB
 VOLUME and BASIS-vectors are now :
 -----------------------------------------------------------------------------
  energy-cutoff  :      600.00
  volume of cell :      132.85
      direct lattice vectors                 reciprocal lattice vectors
     0.000000000 -3.896132095  0.000000000     0.000000000 -0.256664809  0.000000000
    -5.548427967  0.000000000 -0.018354667    -0.180040236  0.000000000 -0.057735713
     1.968610873  0.000000000 -6.138820291     0.000538308  0.000000000 -0.162725122
  length of vectors
     3.896132095  5.548458326  6.446746725     0.256664809  0.189071148  0.162726012

VASP's OUTCAR for PdCl2, relaxed in r2SCAN+rVV10
  FREE ENERGIE OF THE ION-ELECTRON SYSTEM (eV)
  ---------------------------------------------------
  free  energy   TOTEN  =       -69.29594896 eV
  energy  without entropy=      -69.29594896  energy(sigma->0) =      -69.29594896
  in kB      -2.82225    -2.72374    -2.58509     0.00000     0.00000     0.23509
  external pressure =       -2.71 kB  Pullay stress =        0.00 kB
 VOLUME and BASIS-vectors are now :
 -----------------------------------------------------------------------------
  energy-cutoff  :      600.00
  volume of cell :      129.92
      direct lattice vectors                 reciprocal lattice vectors
    -0.000000000 -3.836167237  0.000000000     0.000000000 -0.260676852  0.000000000
    -5.513796725  0.000000000  0.007203072    -0.181439168  0.000000000 -0.058126326
     1.968618841 -0.000000000 -6.144970642    -0.000212681  0.000000000 -0.162802843
  length of vectors
     3.836167237  5.513801430  6.452606011     0.260676852  0.190522548  0.162802982

VASP's OUTCAR for SCl2 gas, relaxed in r2SCAN+D3(BJ)
  FREE ENERGIE OF THE ION-ELECTRON SYSTEM (eV)
  ---------------------------------------------------
  free  energy   TOTEN  =       -20.38678110 eV
  energy  without entropy=      -20.38678110  energy(sigma->0) =      -20.38678110
 Edisp (eV)   -0.02185
  in kB      -0.01750    -0.01778    -0.01639    -0.00039     0.00139    -0.00021
  external pressure =       -0.02 kB  Pullay stress =        0.00 kB
 VOLUME and BASIS-vectors are now :
 -----------------------------------------------------------------------------
  energy-cutoff  :      600.00
  volume of cell :     2261.71
      direct lattice vectors                 reciprocal lattice vectors
    12.424900000 -0.000000000 -0.000000000     0.080483545 -0.000000000 -0.000000000
     0.000000000 12.862590000  0.000000000     0.000000000  0.077744840 -0.000000000
     0.000000000  0.000000000 14.151940000     0.000000000 -0.000000000  0.070661690
  length of vectors
    12.424900000 12.862590000 14.151940000     0.080483545  0.077744840  0.070661690

VASP's OUTCAR for SCl2 gas, relaxed in r2SCAN+D4
  FREE ENERGIE OF THE ION-ELECTRON SYSTEM (eV)
  ---------------------------------------------------
  free  energy   TOTEN  =       -20.38438622 eV
  energy  without entropy=      -20.38438622  energy(sigma->0) =      -20.38438622
  Edisp (eV):   -0.01945
  in kB      -0.01753    -0.01770    -0.01647    -0.00040     0.00141    -0.00022
  external pressure =       -0.02 kB  Pullay stress =        0.00 kB
 VOLUME and BASIS-vectors are now :
 -----------------------------------------------------------------------------
  energy-cutoff  :      600.00
  volume of cell :     2261.71
      direct lattice vectors                 reciprocal lattice vectors
    12.424900000 -0.000000000 -0.000000000     0.080483545 -0.000000000 -0.000000000
     0.000000000 12.862590000  0.000000000     0.000000000  0.077744840 -0.000000000
     0.000000000  0.000000000 14.151940000     0.000000000 -0.000000000  0.070661690
  length of vectors
    12.424900000 12.862590000 14.151940000     0.080483545  0.077744840  0.070661690

VASP's OUTCAR for SCl2 gas, relaxed in r2SCAN+rVV10
  FREE ENERGIE OF THE ION-ELECTRON SYSTEM (eV)
  ---------------------------------------------------
  free  energy   TOTEN  =       -19.47474436 eV
  energy  without entropy=      -19.47474436  energy(sigma->0) =      -19.47474436
  in kB      -0.02529    -0.01918    -0.02434     0.00072    -0.00227     0.00059
  external pressure =       -0.02 kB  Pullay stress =        0.00 kB
 VOLUME and BASIS-vectors are now :
 -----------------------------------------------------------------------------
  energy-cutoff  :      600.00
  volume of cell :     2261.71
      direct lattice vectors                 reciprocal lattice vectors
    12.424900000  0.000000000  0.000000000     0.080483545 -0.000000000 -0.000000000
     0.000000000 12.862590000  0.000000000     0.000000000  0.077744840 -0.000000000
     0.000000000  0.000000000 14.151940000     0.000000000 -0.000000000  0.070661690
  length of vectors
    12.424900000 12.862590000 14.151940000     0.080483545  0.077744840  0.070661690

VASP's OUTCAR for Pd6Cl12 gas, relaxed in r2SCAN+D3(BJ)
  FREE ENERGIE OF THE ION-ELECTRON SYSTEM (eV)
  ---------------------------------------------------
  free  energy   TOTEN  =      -213.51111543 eV
  energy  without entropy=     -213.51111543  energy(sigma->0) =     -213.51111543
 Edisp (eV)   -0.81019
  in kB      -0.23780    -0.23994    -0.24114     0.00000     0.00000    -0.00024
  external pressure =       -0.24 kB  Pullay stress =        0.00 kB
 VOLUME and BASIS-vectors are now :
 -----------------------------------------------------------------------------
  energy-cutoff  :      600.00
  volume of cell :     5018.74
      direct lattice vectors                 reciprocal lattice vectors
   -16.923420000  0.000000000  0.000000000    -0.059089711  0.000000000  0.000000000
    -0.000000000  0.000000000-16.937200000     0.000000000  0.000000000 -0.059041636
     0.000000000-17.509130000  0.000000000     0.000000000 -0.057113060  0.000000000
  length of vectors
    16.923420000 16.937200000 17.509130000     0.059089711  0.059041636  0.057113060

VASP's OUTCAR for Pd6Cl12 gas, relaxed in r2SCAN+D4
  FREE ENERGIE OF THE ION-ELECTRON SYSTEM (eV)
  ---------------------------------------------------
  free  energy   TOTEN  =      -213.38410107 eV
  energy  without entropy=     -213.38410107  energy(sigma->0) =     -213.38410107
  Edisp (eV):   -0.68311
  in kB      -0.23989    -0.24240    -0.24340     0.00000     0.00000    -0.00015
  external pressure =       -0.24 kB  Pullay stress =        0.00 kB
 VOLUME and BASIS-vectors are now :
 -----------------------------------------------------------------------------
  energy-cutoff  :      600.00
  volume of cell :     5018.74
      direct lattice vectors                 reciprocal lattice vectors
   -16.923420000  0.000000000  0.000000000    -0.059089711  0.000000000  0.000000000
    -0.000000000  0.000000000-16.937200000     0.000000000  0.000000000 -0.059041636
     0.000000000-17.509130000  0.000000000     0.000000000 -0.057113060  0.000000000
  length of vectors
    16.923420000 16.937200000 17.509130000     0.059089711  0.059041636  0.057113060

VASP's OUTCAR for Pd6Cl12 gas, relaxed in r2SCAN+rVV10
  FREE ENERGIE OF THE ION-ELECTRON SYSTEM (eV)
  ---------------------------------------------------
  free  energy   TOTEN  =      -205.79598494 eV
  energy  without entropy=     -205.79598494  energy(sigma->0) =     -205.79598494
  in kB      -0.23776    -0.23979    -0.24051     0.00000     0.00000    -0.00064
  external pressure =       -0.24 kB  Pullay stress =        0.00 kB
 VOLUME and BASIS-vectors are now :
 -----------------------------------------------------------------------------
  energy-cutoff  :      600.00
  volume of cell :     5018.74
      direct lattice vectors                 reciprocal lattice vectors
   -16.923420000  0.000000000 -0.000000000    -0.059089711  0.000000000  0.000000000
    -0.000000000  0.000000000-16.937200000     0.000000000  0.000000000 -0.059041636
     0.000000000-17.509130000  0.000000000     0.000000000 -0.057113060  0.000000000
  length of vectors
    16.923420000 16.937200000 17.509130000     0.059089711  0.059041636  0.057113060
